# A search for the voltage window for S1: Er3Al4O4F13

Its self-consistent runs, the preliminary ones and those for corrections included. Energies and band edges depend on the cutoff and k-points, and different programs and functionals share no zero
| Program | Functional | Cutoff (eV) | Cell | Å³/atom | k-points | Energy (eV) | Pressure (GPa) | Largest force (eV/Å) |
| --- | --- | --- | --- | --- | --- | --- | --- | --- |
| VASP | r2scan+rvv10 (spin) | 500 | Al2F6 | 10.828 | 13 | −61.48663 |  | 0.0070 |
| VASP | r2scan+rvv10 | 600 | Al2F6 | 10.349 | 10 | −61.48807 | 0.080 | 0.0012 |
| VASP | r2scan+rvv10 | 600 | Al2F6 | 10.349 | 40 | −61.48835 | 0.126 | 0.0000 |
| VASP | r2scan+rvv10 (spin) | 500 | Al4O6 | 8.514 | 13 | −95.09788 |  | 0.0292 |
| VASP | r2scan+rvv10 | 600 | Al4O6 | 8.441 | 10 | −95.10422 | 0.030 | 0.0027 |
| VASP | r2scan+rvv10 | 600 | Al4O6 | 8.441 | 32 | −95.10554 | 0.064 | 0.0028 |
| VASP | r2scan+rvv10 (spin) | 500 | Li12Al4F24 | 9.377 | 8 | −283.23455 |  | 0.0643 |
| VASP | r2scan+rvv10 | 600 | Li12Al4F24 | 9.252 | 6 | −283.21794 | −0.002 | 0.0090 |
| VASP | r2scan+rvv10 | 600 | Li12Al4F24 | 9.252 | 18 | −283.21864 | −0.168 | 0.0090 |
| VASP | r2scan+rvv10 (spin, 4f in the core) | 500 | Li2Er2F8 | 11.652 | 14 | −147.35555 |  | 0.0382 |
| VASP | r2scan+rvv10 (4f in the core) | 600 | Li2Er2F8 | 11.410 | 10 | −147.34968 | 0.125 | 0.0054 |
| VASP | r2scan+rvv10 (4f in the core) | 600 | Li2Er2F8 | 11.410 | 44 | −147.34917 | 0.101 | 0.0089 |
